# Thermodynamic integration for S1: Zn3BP3O12

Its self-consistent runs, the preliminary ones and those for corrections included. Energies and band edges depend on the cutoff and k-points, and different programs and functionals share no zero
| Program | Functional | Cutoff (eV) | Cell | Å³/atom | k-points | Energy (eV) | Pressure (GPa) | Largest force (eV/Å) |
| --- | --- | --- | --- | --- | --- | --- | --- | --- |
| VASP | r2scan+rvv10 | 600 | Zn6B2P6O24 | 11.126 | 11 | −342.38983 | 0.117 | 0.0766 |
| VASP | r2scan+rvv10 | 600 | Zn6B2P6O24 | 13.718 | 8 | −325.78646 | −4.322 | 5.5699 |
| VASP | r2scan+rvv10 | 600 | Zn12B4P12O48 | 12.022 | 3 | −662.39613 | −3.550 | 8.0623 |
| VASP | r2scan+rvv10 | 600 | Zn12B4P12O48 | 15.700 | 4 | −631.35586 | −1.702 | 9.9754 |
| VASP | r2scan+rvv10 | 600 | Zn12B4P12O48 | 11.175 | 5 | −679.92675 | −0.436 | 4.5307 |
| VASP | r2scan+rvv10 | 600 | Zn6B2P6O24 | 15.862 | 8 | −310.94131 | −5.067 | 14.3309 |
| VASP | r2scan+rvv10 | 600 | Zn12B4P12O48 | 15.056 | 3 | −641.45270 | −4.343 | 12.9970 |
| VASP | r2scan+rvv10 | 600 | Zn12B4P12O48 | 12.263 | 4 | −666.39807 | −2.794 | 6.7152 |
| VASP | r2scan+rvv10 | 600 | Zn12B4P12O48 | 11.595 | 5 | −672.12833 | −1.879 | 7.0409 |
| VASP | r2scan+rvv10 | 600 | Zn6B2P6O24 | 13.558 | 8 | −321.53190 | −5.191 | 12.6158 |
| VASP | r2scan+rvv10 | 600 | Zn12B4P12O48 | 11.686 | 3 | −674.13012 | −1.975 | 4.9667 |
| VASP | r2scan+rvv10 | 600 | Zn12B4P12O48 | 11.548 | 4 | −678.92346 | −1.562 | 4.1900 |
| VASP | r2scan+rvv10 | 600 | Zn12B4P12O48 | 11.333 | 5 | −677.23840 | −1.826 | 5.4114 |
| VASP | r2scan+rvv10 | 600 | Zn6B2P6O24 | 15.398 | 8 | −309.01417 | −4.539 | 9.6014 |
